# Powder patterns and thermal motion: KRbTa3AuO9, polymorph S91

DFT here is VASP in r²SCAN+rVV10.

The nominal charges in KRbTa3AuO9 are K +1, Rb +1, Ta +5, Au +1 and O -2.

Conventional cell of polymorph S91 at 300 K, from DFT's static cell and the learned potential's expansion by zero-point and thermal motion together
| Space group | a (Å) | b | c | α (°) | β | γ |
| --- | --- | --- | --- | --- | --- | --- |
| P1 | 9.674 | 9.878 | 11.444 | 100.2 | 91.2 | 117.8 |

Its highest X-ray peaks from 2θ = 3.1° to 70°, simulated for a wavelength of 1.5406 Å and lines 0.12° wide, each given by the reflection that adds the most at its top, and how far the learned potential's own cell would shift that
| h k l | d (Å) | 2θ (°) | Peak's height (highest = 100) | Shift in 2θ (°) |
| --- | --- | --- | --- | --- |
| 0 1 −1 | 7.607 | 11.62 | 30 | 0.02 |
| 2 0 2 | 3.207 | 27.80 | 100 | 0.02 |
| 2 1 −2 | 3.035 | 29.40 | 37 | 0.09 |
| 2 −3 2 | 2.945 | 30.32 | 31 | −0.03 |
| 0 3 0 | 2.849 | 31.38 | 32 | 0.05 |
| 4 1 0 | 1.865 | 48.80 | 16 | 0.12 |

Mean square displacements in S91 at 300 K, in the learned potential (Å²)
| O | K | Rb | Ta | Au |
| --- | --- | --- | --- | --- |
| 0.0101 | 0.0144 | 0.0175 | 0.0055 | 0.0079 |

Limits and warnings
Texture, absorption, anomalous scattering and diffuse scattering are left out.
No separate long-range electric term is added to the phonons, so the splitting of longitudinal from transverse optical modes is missing at Γ and rough near it.
